# A search for the whole electrode reaction for F2-1: Y2Si3Se3F30

Its self-consistent runs, the preliminary ones and those for corrections included. Energies and band edges depend on the cutoff and k-points, and different programs and functionals share no zero
| Program | Functional | Cutoff (eV) | Cell | Å³/atom | k-points | Energy (eV) | Pressure (GPa) | Largest force (eV/Å) |
| --- | --- | --- | --- | --- | --- | --- | --- | --- |
| VASP | r2scan+rvv10 (spin) | 500 | Se4F16 | 16.294 | 8 | −138.18977 |  | 0.1447 |
| VASP | r2scan+rvv10 | 600 | Se4F16 | 14.536 | 6 | −138.24215 | 0.031 | 0.0111 |
| VASP | r2scan+rvv10 | 600 | Se4F16 | 14.631 | 6 | −138.24757 | −0.060 | 0.0100 |
| VASP | r2scan+rvv10 | 600 | Se4F16 | 14.631 | 24 | −138.24700 | −0.112 | 0.0099 |
| VASP | r2scan+rvv10 (spin) | 500 | Si1F4 | 17.475 | 8 | −36.79528 |  | 0.0254 |
| VASP | r2scan+rvv10 | 600 | Si1F4 | 14.423 | 7 | −36.85675 | 0.020 | 0.0043 |
| VASP | r2scan+rvv10 | 600 | Si1F4 | 14.460 | 8 | −36.85615 | −0.001 | 0.0003 |
| VASP | r2scan+rvv10 | 600 | Si1F4 | 14.460 | 20 | −36.85609 | −0.088 | 0.0003 |
| VASP | r2scan+rvv10 (spin) | 500 | Y4Si4F28 | 12.203 | 6 | −335.28802 |  | 0.0572 |
| VASP | r2scan+rvv10 | 600 | Y4Si4F28 | 11.975 | 4 | −335.17818 | 0.015 | 0.0069 |
| VASP | r2scan+rvv10 | 600 | Y4Si4F28 | 11.975 | 18 | −335.17823 | −0.000 | 0.0078 |
| VASP | r2scan+rvv10 (spin) | 500 | Li1F1 | 8.176 | 20 | −13.27824 |  | 0.0000 |
| VASP | r2scan+rvv10 | 600 | Li1F1 | 7.865 | 16 | −13.28396 | 0.098 | 0.0000 |
| VASP | r2scan+rvv10 | 600 | Li1F1 | 7.865 | 56 | −13.28395 | −0.220 | 0.0000 |
| VASP | r2scan+rvv10 (spin) | 500 | Li2Y2F8 | 11.914 | 14 | −119.85154 |  | 0.0158 |
| VASP | r2scan+rvv10 | 600 | Li2Y2F8 | 11.766 | 10 | −119.82266 | 0.007 | 0.0053 |
| VASP | r2scan+rvv10 | 600 | Li2Y2F8 | 11.766 | 44 | −119.82255 | 0.007 | 0.0050 |
| VASP | r2scan+rvv10 (spin) | 500 | Li1Y1Se2 | 23.031 | 8 | −60.33418 |  | 0.0407 |
| VASP | r2scan+rvv10 | 600 | Li1Y1Se2 | 22.978 | 8 | −60.29028 | 0.017 | 0.0044 |
| VASP | r2scan+rvv10 | 600 | Li1Y1Se2 | 22.978 | 35 | −60.33836 | −0.154 | 0.0164 |
| VASP | r2scan+rvv10 (spin) | 500 | Si2 | 20.165 | 10 | −17.34369 |  | 0.0000 |
| VASP | r2scan+rvv10 | 600 | Si2 | 20.062 | 10 | −17.34349 | 0.045 | 0.0000 |
| VASP | r2scan+rvv10 | 600 | Si2 | 20.062 | 29 | −17.40092 | −0.149 | 0.0000 |
